# A search for the voltage window for F2-1: K3AgSe2O6

Its self-consistent runs, the preliminary ones and those for corrections included. Energies and band edges depend on the cutoff and k-points, and different programs and functionals share no zero
| Program | Functional | Cutoff (eV) | Cell | Å³/atom | k-points | Energy (eV) | Pressure (GPa) | Largest force (eV/Å) |
| --- | --- | --- | --- | --- | --- | --- | --- | --- |
| VASP | r2scan+rvv10 (spin) | 500 | Ag8Se4 | 20.184 | 10 | −208.00235 |  | 0.0681 |
| VASP | r2scan+rvv10 | 600 | Ag8Se4 | 19.681 | 12 | −208.23296 | 0.037 | 0.0096 |
| VASP | r2scan+rvv10 (spin) | 500 | Ag8Se4 | 19.681 | 24 | −208.08990 |  | 0.0085 |
| VASP | r2scan+rvv10 | 500 | Ag8Se4 | 19.681 | 24 | −208.08989 |  | 0.0120 |
| VASP | r2scan+rvv10 | 600 | Ag8Se4 | 19.681 | 48 | −208.24038 | 0.020 | 0.0089 |
| VASP | r2scan+rvv10 (spin) | 500 | K8Se4O16 | 17.061 | 6 | −258.66438 |  | 0.2420 |
| VASP | r2scan+rvv10 | 600 | K8Se4O16 | 16.405 | 5 | −258.74893 | −0.015 | 0.0121 |
| VASP | r2scan+rvv10 | 600 | K8Se4O16 | 16.405 | 16 | −258.75004 | −0.026 | 0.0114 |
| VASP | r2scan+rvv10 (spin) | 500 | K4Se2O6 | 18.960 | 8 | −115.28566 |  | 0.1335 |
| VASP | r2scan+rvv10 | 600 | K4Se2O6 | 18.366 | 6 | −115.31293 | −0.055 | 0.0062 |
| VASP | r2scan+rvv10 | 600 | K4Se2O6 | 18.366 | 23 | −115.31323 | 0.004 | 0.0032 |
| VASP | r2scan+rvv10 (spin) | 500 | Ag8Se4O12 | 14.611 | 8 | −289.92002 |  | 0.1594 |
| VASP | r2scan+rvv10 | 600 | Ag8Se4O12 | 14.091 | 7 | −290.23722 | 0.010 | 0.0168 |
| VASP | r2scan+rvv10 | 600 | Ag8Se4O12 | 14.084 | 7 | −290.23771 | −0.006 | 0.0091 |
| VASP | r2scan+rvv10 | 600 | Ag8Se4O12 | 14.084 | 24 | −290.23866 | 0.012 | 0.0099 |
| VASP | r2scan+rvv10 (spin) | 500 | K8Se16O36 | 17.199 | 4 | −567.72458 |  | 0.2793 |
| VASP | r2scan+rvv10 | 600 | K8Se16O36 | 16.176 | 4 | −567.97284 | 0.021 | 0.0108 |
| VASP | r2scan+rvv10 | 600 | K8Se16O36 | 16.176 | 11 | −567.97420 | 0.031 | 0.0109 |
